# Searches of neighbouring compositions: BaCaPb4Br2O5

DFT here is VASP in r²SCAN+rVV10. “The potential” is a learned interatomic potential.

BaPb2Br2O2, as DFT relaxed it:
P21/m; a 7.395, b 5.823, c 8.350, α 90.0, β 90.8, γ 90.0
Ba 2e 0.166 0.750 0.751
Pb 2e 0.647 0.750 0.558
Pb 2e 0.446 0.750 0.169
Br 2e 0.084 0.750 0.362
Br 2e 0.805 0.750 0.989
O 4f 0.433 0.495 0.664
Ba has 8 Br/O at 2.58–3.64 Å; Pb has 4 Br/O at 2.18–3.15 Å.

The relaxation of BaPb2Br2O2 on the coarser k-mesh, printed by the script:
step   energy/eV  volume/Å³  force/(eV/Å)  pressure/GPa  cycles
   1  -377.74433    352.408        0.3814         1.166      10
   2  -377.75777    359.497        0.3673         0.528      14
   3  -377.77896    359.219        0.0278         0.077      11
   4  -377.77928    359.546        0.0026          0.01      12

VASP's OSZICAR for BaPb2Br2O2, on the final 4×3×3 k-mesh:
       N       E                     dE             d eps       ncg     rms          rms(c)
DAV:   1    -0.378906544157E+03   -0.37891E+03   -0.98991E+00  4648   0.363E+01    0.674E+00
DAV:   2    -0.377728779873E+03    0.11778E+01   -0.41815E+00  4592   0.245E+01    0.111E+00
DAV:   3    -0.377801093980E+03   -0.72314E-01   -0.10316E+00  4280   0.521E+00    0.105E+00
DAV:   4    -0.377785347706E+03    0.15746E-01   -0.18127E-01  5056   0.357E+00    0.524E-01
DAV:   5    -0.377782169097E+03    0.31786E-02   -0.27594E-02  4272   0.150E+00    0.272E-01
DAV:   6    -0.377782248842E+03   -0.79745E-04   -0.13462E-02  4888   0.836E-01    0.105E-01
DAV:   7    -0.377782208601E+03    0.40241E-04   -0.17906E-03  4144   0.346E-01    0.822E-02
DAV:   8    -0.377782103062E+03    0.10554E-03   -0.40803E-04  4608   0.123E-01    0.253E-02
DAV:   9    -0.377782101861E+03    0.12008E-05   -0.15299E-04  4504   0.830E-02    0.118E-02
DAV:  10    -0.377782103553E+03   -0.16921E-05   -0.11191E-05  2664   0.258E-02
   1 F= -.37778210E+03 E0= -.37778210E+03  d E =-.407666-108

BaPb3Br2O3, as DFT relaxed it:
P-1; a 7.413, b 8.056, c 8.142, α 87.4, β 71.8, γ 75.1
Ba 2i 0.799 0.915 0.688
Pb 2i 0.778 0.411 0.194
Pb 2i 0.184 0.582 0.346
Pb 2i 0.181 0.067 0.827
Br 2i 0.463 0.758 0.519
Br 2i 0.514 0.237 0.997
O 2i 0.036 0.585 0.640
O 2i 0.001 0.151 0.646
O 2i 0.969 0.152 0.105
Ba has 8 Br/O at 2.65–3.69 Å; Pb has 3 or 4 Br/O at 2.21–3.39 Å.

The relaxation of BaPb3Br2O3 on the coarser k-mesh, printed by the script:
step   energy/eV  volume/Å³  force/(eV/Å)  pressure/GPa  cycles
   1  -505.35017    437.243        0.3292         1.287      10
   2  -505.36452    446.043        0.3362         0.635      15
   3  -505.39148    446.466        0.0517        -0.032      11
   4  -505.38899    445.746        0.0706        -0.056      11
   5  -505.39497    446.246        0.0293        -0.009      12
   6  -505.39556    446.044        0.0131         0.027      11

VASP's OSZICAR for BaPb3Br2O3, on the final 4×3×3 k-mesh:
       N       E                     dE             d eps       ncg     rms          rms(c)
DAV:   1    -0.505406986051E+03   -0.50541E+03   -0.33499E+00  5850   0.156E+01    0.141E+00
DAV:   2    -0.505400238053E+03    0.67480E-02   -0.33070E-01  7304   0.449E+00    0.814E-01
DAV:   3    -0.505396883380E+03    0.33547E-02   -0.63534E-02  6972   0.188E+00    0.412E-01
DAV:   4    -0.505398061936E+03   -0.11786E-02   -0.14009E-02  7672   0.106E+00    0.184E-01
DAV:   5    -0.505398000125E+03    0.61811E-04   -0.29542E-03  7160   0.418E-01    0.779E-02
DAV:   6    -0.505398028548E+03   -0.28423E-04   -0.95798E-04  7456   0.215E-01    0.531E-02
DAV:   7    -0.505398010213E+03    0.18335E-04   -0.10522E-04  6544   0.106E-01    0.181E-02
DAV:   8    -0.505398008997E+03    0.12162E-05   -0.51090E-05  5816   0.435E-02
   1 F= -.50539801E+03 E0= -.50539801E+03  d E =-.161701E-33

BaPb5Br2O5, as DFT relaxed it:
P1; a 7.269, b 7.964, c 11.681, α 89.4, β 75.0, γ 73.9
Ba 0.281 0.605 0.447
Ba 0.717 0.238 0.549
Pb 0.684 0.752 0.211
Pb 0.317 0.089 0.785
Pb 0.677 0.235 0.898
Pb 0.648 0.257 0.207
Pb 0.327 0.081 0.440
Pb 0.701 0.741 0.538
Pb 0.279 0.099 0.101
Pb 0.296 0.602 0.092
Pb 0.328 0.580 0.788
Pb 0.760 0.730 0.899
Br 0.994 0.417 0.314
Br 0.030 0.403 0.677
Br 0.983 0.926 0.325
Br 0.986 0.914 0.680
O 0.500 0.280 0.397
O 0.419 0.315 0.066
O 0.476 0.029 0.218
O 0.497 0.012 0.602
O 0.482 0.292 0.777
O 0.485 0.572 0.213
O 0.545 0.581 0.910
O 0.499 0.571 0.606
O 0.536 0.985 0.921
O 0.538 0.795 0.398
Ba has 8 Br/O at 2.62–3.55 Å; Pb has 3 or 4 Br/O at 2.15–3.25 Å.

The relaxation of BaPb5Br2O5 on the coarser k-mesh, printed by the script:
step   energy/eV  volume/Å³  force/(eV/Å)  pressure/GPa  cycles
   1   -760.5166    615.306        0.3459         1.375       9
   2  -760.53319    627.685        0.3532         0.785      15
   3  -760.58145    626.409        0.0284          0.01      12

VASP's OSZICAR for BaPb5Br2O5, on the final 4×3×2 k-mesh:
       N       E                     dE             d eps       ncg     rms          rms(c)
DAV:   1    -0.760619398389E+03   -0.76062E+03   -0.56918E+00  6512   0.186E+01    0.188E+00
DAV:   2    -0.760605524699E+03    0.13874E-01   -0.54638E-01  7776   0.560E+00    0.110E+00
DAV:   3    -0.760588152543E+03    0.17372E-01   -0.16153E-01  7992   0.224E+00    0.349E-01
DAV:   4    -0.760589605208E+03   -0.14527E-02   -0.26417E-02  7536   0.101E+00    0.208E-01
DAV:   5    -0.760589622605E+03   -0.17397E-04   -0.37351E-03  8000   0.368E-01    0.112E-01
DAV:   6    -0.760589758569E+03   -0.13596E-03   -0.80896E-04  7832   0.226E-01    0.514E-02
DAV:   7    -0.760589738992E+03    0.19577E-04   -0.22263E-04  6960   0.110E-01    0.166E-02
DAV:   8    -0.760589745568E+03   -0.65762E-05   -0.76677E-05  5952   0.576E-02
   1 F= -.76058975E+03 E0= -.76058975E+03  d E =-.978058E-14

BaPb4Br2O4, as DFT relaxed it:
Pca21; a 13.135, b 6.858, c 11.810, α 90.0, β 90.0, γ 90.0
Ba 4a 0.648 0.723 0.372
Pb 4a 0.871 0.987 0.176
Pb 4a 0.600 0.495 0.697
Pb 4a 0.612 0.217 0.157
Pb 4a 0.513 0.801 0.915
Br 4a 0.688 0.671 0.093
Br 4a 0.747 0.200 0.896
O 4a 0.522 0.991 0.270
O 4a 0.956 0.428 0.793
O 4a 0.953 0.737 0.079
O 4a 0.653 0.745 0.806
Ba has 7 Br/O at 2.62–3.56 Å; Pb has 4 or 5 Br/O at 2.25–3.38 Å.

The relaxation of BaPb4Br2O4 on the coarser k-mesh, printed by the script:
step    energy/eV  volume/Å³  force/(eV/Å)  pressure/GPa  cycles
   1  -1265.57417   1045.926        0.4246         1.458      10
   2  -1265.60598   1066.983        0.4181         0.822      15
   3  -1265.69202   1063.906        0.0267          0.05      12

VASP's OSZICAR for BaPb4Br2O4, on the final 4×2×2 k-mesh:
       N       E                     dE             d eps       ncg     rms          rms(c)
DAV:   1    -0.126579149810E+04   -0.12658E+04   -0.85610E+00  8608   0.168E+01    0.220E+00
DAV:   2    -0.126579225862E+04   -0.76052E-03   -0.94850E-01 11208   0.547E+00    0.128E+00
DAV:   3    -0.126578089544E+04    0.11363E-01   -0.21070E-01 10840   0.215E+00    0.691E-01
DAV:   4    -0.126577858517E+04    0.23103E-02   -0.24583E-02 11344   0.973E-01    0.322E-01
DAV:   5    -0.126577976317E+04   -0.11780E-02   -0.97080E-03 10736   0.357E-01    0.117E-01
DAV:   6    -0.126577965490E+04    0.10826E-03   -0.84028E-04 10696   0.225E-01    0.623E-02
DAV:   7    -0.126577971558E+04   -0.60678E-04   -0.76234E-04 10048   0.102E-01    0.378E-02
DAV:   8    -0.126577968659E+04    0.28994E-04   -0.12108E-04  7680   0.928E-02    0.999E-03
DAV:   9    -0.126577969448E+04   -0.78894E-05   -0.65489E-05  6936   0.319E-02
   1 F= -.12657797E+04 E0= -.12657797E+04  d E =-.307987E-80

PbO, as DFT relaxed it:
P4/nmm (origin choice 1); a 3.985, b 3.985, c 5.025, α 90.0, β 90.0, γ 90.0
Pb 2c 0.500 0.000 0.236
O 2a 0.500 0.500 0.000
Pb has 4 O at 2.32 Å.

The relaxation of PbO on the coarser k-mesh, printed by the script:
step   energy/eV  volume/Å³  force/(eV/Å)  pressure/GPa  cycles
   1  -127.69711     84.921        0.1228        -0.824       8
   2   -127.7068     83.228        0.1306        -0.402      10
   3  -127.71627     79.609        0.0481         0.247      10
   4  -127.71657     79.813        0.0018         0.007      11

VASP's OSZICAR for PbO, on the final 6×6×5 k-mesh:
       N       E                     dE             d eps       ncg     rms          rms(c)
DAV:   1    -0.127782765928E+03   -0.12778E+03   -0.16720E+00  4128   0.115E+01    0.154E+00
DAV:   2    -0.127721828165E+03    0.60938E-01   -0.56727E-01  5248   0.476E+00    0.696E-01
DAV:   3    -0.127719608895E+03    0.22193E-02   -0.31322E-02  4032   0.145E+00    0.335E-01
DAV:   4    -0.127719691558E+03   -0.82663E-04   -0.67646E-03  4784   0.773E-01    0.940E-02
DAV:   5    -0.127719535563E+03    0.15599E-03   -0.10456E-03  4816   0.357E-01    0.335E-02
DAV:   6    -0.127719552171E+03   -0.16608E-04   -0.11076E-04  4112   0.795E-02    0.119E-02
DAV:   7    -0.127719550928E+03    0.12432E-05   -0.59169E-06  4224   0.252E-02    0.138E-03
DAV:   8    -0.127719551572E+03   -0.64420E-06   -0.41376E-07  2656   0.421E-03
   1 F= -.12771955E+03 E0= -.12771955E+03  d E =-.124709E-24

The lowest states of the two searches for BaPbBr2O, in the potential:
group  atoms  Å³/atom  meV/atom
P21/m     20    28.11       0.0
P21/m     20    28.11       0.0
P21/c     20    28.21       0.9
P-1       20    29.99       7.9
P21/m     10    27.10      14.2
P1        20    28.57      15.8
P1        20    28.57      15.8
P1        20    28.38      16.4
P-1       20    29.73      16.8
P-1       10    27.65      17.1
P1        60    28.52      17.3
C2/c      40    29.57      17.5

The lowest of them:
P21/m; a 8.037, b 5.981, c 11.698, α 90.0, β 91.3, γ 90.0
Ba 2e 0.850 0.750 0.380
Ba 2e 0.199 0.750 0.887
Pb 2e 0.469 0.750 0.185
Pb 2e 0.514 0.750 0.660
Br 2e 0.693 0.250 0.551
Br 2e 0.368 0.250 0.044
Br 2e 0.015 0.750 0.132
Br 2e 0.964 0.750 0.654
O 4f 0.643 0.998 0.259
Ba has 7 or 9 Br/O at 2.62–3.75 Å; Pb has 3 Br/O at 2.20–3.01 Å.

The lowest states of the two searches for BaPb2Br2O2, in the potential:
group  atoms  Å³/atom  meV/atom
P21/m     14    25.17       0.0
P21/m     14    25.17       0.0
P21/m     14    25.94       4.3
P21/m     14    27.67       6.2
P1        28    25.32      10.2
Cm        28    25.75      10.6
C2/m      42    27.32      11.6
Cm        28    25.44      15.3
P1        28    25.45      16.2
Cm        28    25.47      16.6
P1        28    25.45      16.8
P1        14    26.08      17.1

The lowest of them:
P21/m; a 7.389, b 5.767, c 8.270, α 90.0, β 90.7, γ 90.0
Ba 2e 0.162 0.250 0.751
Pb 2e 0.646 0.250 0.558
Pb 2e 0.448 0.250 0.169
Br 2e 0.084 0.250 0.362
Br 2e 0.807 0.250 0.991
O 4f 0.434 0.995 0.664
Ba has 8 Br/O at 2.60–3.59 Å; Pb has 4 Br/O at 2.16–3.15 Å.

The lowest states of the two searches for BaPb3Br2O3, in the potential:
group  atoms  Å³/atom  meV/atom
P-1       18    24.29       0.0
C2/m      18    24.50       8.1
P1        18    24.35      13.9
P-1       18    24.06      14.0
Cc        18    24.50      14.4
Cc        18    24.50      14.4
Cc        18    24.51      15.9
Cc        18    24.52      15.9
C2        18    24.37      16.0
Pc        18    24.50      19.7
C2        18    24.43      19.9
P-1       18    24.44      20.3

The lowest of them:
P-1; a 7.345, b 8.009, c 8.107, α 87.7, β 71.7, γ 75.1
Ba 2i 0.793 0.918 0.689
Pb 2i 0.779 0.410 0.197
Pb 2i 0.184 0.582 0.346
Pb 2i 0.180 0.068 0.827
Br 2i 0.466 0.760 0.519
Br 2i 0.511 0.239 0.997
O 2i 0.034 0.587 0.639
O 2i 0.001 0.152 0.647
O 2i 0.969 0.151 0.106
Ba has 8 Br/O at 2.66–3.61 Å; Pb has 3 Br/O at 2.19–2.97 Å.

The lowest states of the two searches for BaPb4Br2O4, in the potential:
group  atoms  Å³/atom  meV/atom
Pca21     44    23.77       0.0
Pca21     44    23.76       0.0
C2221     22    24.15       4.3
P1        22    24.16       4.3
P21       22    24.14       4.3
P1        22    24.13       4.3
P1        22    24.12       4.3
P1        11    24.25       6.3
P1        11    24.25       6.3
P1        22    24.43      11.7
P1        22    24.60      13.9
P1        44    23.71      13.9

The lowest of them:
Pca21; a 13.096, b 6.815, c 11.719, α 90.0, β 90.0, γ 90.0
Ba 4a 0.650 0.722 0.372
Pb 4a 0.871 0.987 0.177
Pb 4a 0.599 0.496 0.697
Pb 4a 0.612 0.215 0.157
Pb 4a 0.513 0.800 0.914
Br 4a 0.689 0.669 0.093
Br 4a 0.748 0.197 0.897
O 4a 0.522 0.991 0.270
O 4a 0.956 0.427 0.792
O 4a 0.954 0.739 0.079
O 4a 0.652 0.745 0.806
Ba has 7 Br/O at 2.62–3.51 Å; Pb has 4 or 5 Br/O at 2.23–3.37 Å.

The lowest states of the two searches for Ba2Pb4Br2O5, in the potential:
group  atoms  Å³/atom  meV/atom
P21/m     52    24.22       0.0
P1        52    25.14       2.3
P1        52    25.14       2.4
P1        52    25.36       2.8
P-1       52    24.06       4.6
P1        52    24.11       5.3
C2/c      26    26.04      10.5
Cc        26    24.90      13.0
Pc        26    24.86      17.3
P1        26    24.06      18.2
Cm        13    25.24      18.6
P1        26    26.07      19.1

The lowest of them:
P21/m; a 6.185, b 12.744, c 16.258, α 90.0, β 100.6, γ 90.0
Ba 2e 0.153 0.250 0.407
Ba 2e 0.841 0.750 0.360
Ba 2e 0.838 0.750 0.119
Ba 2e 0.880 0.750 0.885
Pb 4f 0.765 0.466 0.208
Pb 4f 0.229 0.531 0.293
Pb 4f 0.226 0.959 0.561
Pb 4f 0.236 0.523 0.062
Br 2e 0.397 0.750 0.442
Br 2e 0.488 0.750 0.710
Br 2e 0.387 0.750 0.195
Br 2e 0.587 0.250 0.052
O 4f 0.923 0.618 0.248
O 4f 0.969 0.423 0.333
O 4f 0.932 0.608 0.015
O 4f 0.938 0.891 0.481
O 4f 0.900 0.947 0.829
Ba has 6 or 7 Br/O at 2.59–3.50 Å; Pb has 3 O at 2.19–2.31 Å.

The lowest states of the two searches for BaPb5Br2O5, in the potential:
group  atoms  Å³/atom  meV/atom
P1        26    23.67       0.0
P-1       26    23.95       0.3
P1        26    23.68       0.7
P-1       26    23.71       2.4
P-1       26    23.21       3.2
P1        26    24.23       3.4
P-1       26    25.03      10.3
P-1       26    24.67      17.6
P1        26    24.14      17.6
P1        26    24.72      17.9
P-1       26    25.06      19.1
P1        26    24.95      20.7

The lowest of them:
P1; a 7.239, b 7.916, c 11.593, α 89.5, β 75.0, γ 73.9
Ba 0.278 0.605 0.448
Ba 0.721 0.239 0.549
Pb 0.685 0.749 0.211
Pb 0.317 0.090 0.784
Pb 0.676 0.235 0.898
Pb 0.651 0.256 0.207
Pb 0.330 0.081 0.439
Pb 0.699 0.741 0.539
Pb 0.282 0.097 0.101
Pb 0.294 0.601 0.094
Pb 0.324 0.580 0.789
Pb 0.756 0.730 0.898
Br 0.997 0.416 0.317
Br 0.027 0.404 0.675
Br 0.985 0.926 0.328
Br 0.988 0.914 0.677
O 0.503 0.279 0.396
O 0.419 0.314 0.065
O 0.482 0.027 0.216
O 0.497 0.013 0.602
O 0.479 0.293 0.778
O 0.487 0.570 0.213
O 0.538 0.586 0.911
O 0.496 0.574 0.608
O 0.537 0.986 0.919
O 0.537 0.795 0.398
Ba has 8 Br/O at 2.62–3.47 Å; Pb has 2 to 4 O at 2.14–2.59 Å.

The lowest states of the two searches for Ba2PbBr4O, in the potential:
group  atoms  Å³/atom  meV/atom
P-1       16    30.27       0.0
P-1       16    30.26       0.0
P-1       16    30.22       1.7
P-1       16    30.23       1.7
P-1       16    30.23       1.9
P1        32    30.25      12.1
P1        32    30.24      12.9
P1        32    30.15      13.0
P1        32    30.12      14.0
P1        32    30.12      14.0
P1        32    30.24      16.0
P1        32    30.26      18.6

The lowest of them:
P-1; a 7.429, b 8.580, c 9.356, α 103.1, β 111.5, γ 108.5
Ba 2i 0.383 0.173 0.331
Ba 2i 0.170 0.508 0.810
Pb 2i 0.283 0.010 0.861
Br 2i 0.506 0.336 0.801
Br 2i 0.798 0.561 0.541
Br 2i 0.799 0.116 0.533
Br 2i 0.995 0.221 0.997
O 2i 0.545 0.162 0.128
Ba has 7 or 8 Br/O at 2.60–3.60 Å; Pb has 5 Br/O at 2.24–3.36 Å.

The lowest states of the two searches for Ba3Pb8Br6O8, in the potential:
group  atoms  Å³/atom  meV/atom
P-1       25    24.91       0.0
P1        25    24.98       1.5
P1        25    25.12       5.1
P1        25    25.12       5.1
P1        50    24.72       6.0
P1        50    25.11       6.2
P1        25    25.24       8.7
P1        25    25.25       8.7
P1        50    24.85       8.8
P1        50    25.18       9.8
P1        50    25.12      10.0
P1        50    25.34      11.6

The lowest of them:
P-1; a 7.291, b 9.349, c 10.270, α 101.7, β 96.8, γ 111.5
Ba 2i 0.165 0.117 0.795
Ba 1f 0.500 0.000 0.500
Pb 2i 0.591 0.956 0.854
Pb 2i 0.118 0.673 0.643
Pb 2i 0.312 0.595 0.977
Pb 2i 0.457 0.489 0.302
Br 2i 0.857 0.301 0.709
Br 2i 0.782 0.811 0.516
Br 2i 0.949 0.771 0.897
O 2i 0.686 0.080 0.310
O 2i 0.518 0.861 0.032
O 2i 0.440 0.411 0.860
O 2i 0.620 0.340 0.239
Ba has 6 or 8 Br/O at 2.58–3.62 Å; Pb has 3 or 4 Br/O at 2.13–3.22 Å.

The lowest states of the two searches for Ca2Pb4Br2O5, in the potential:
group  atoms  Å³/atom  meV/atom
P21/c     52    21.02       0.0
P21/m     52    21.31       1.4
P21       52    21.17       9.9
C2        13    21.66      10.2
P1        13    22.58      14.1
P1        26    23.29      14.5
P21       52    21.54      15.8
P21       26    21.17      16.0
P21       26    21.17      16.0
P2        13    21.20      16.0
P1        26    22.75      16.7
P1        26    21.96      17.4

The lowest of them:
P21/c; a 7.421, b 11.894, c 13.840, α 90.0, β 116.5, γ 90.0
Ca 4e 0.290 0.263 0.373
Ca 4e 0.756 0.263 0.112
Pb 4e 0.966 0.034 0.355
Pb 4e 0.530 0.982 0.390
Pb 4e 0.977 0.511 0.354
Pb 4e 0.540 0.507 0.392
Br 4e 0.564 0.236 0.267
Br 4e 0.062 0.245 0.017
O 4e 0.516 0.623 0.018
O 4e 0.800 0.057 0.687
O 4e 0.221 0.448 0.305
O 4e 0.014 0.158 0.247
O 4e 0.546 0.123 0.011
Ca has 6 Br/O at 2.28–3.14 Å; Pb has 3 or 4 Br/O at 2.20–3.32 Å.

The lowest states of the two searches for CaPb5Br2O5, in the potential:
group  atoms  Å³/atom  meV/atom
P-1       26    22.61       0.0
P1        26    22.44       1.7
P1        26    22.29       4.8
P-1       26    21.66       4.9
P1        26    22.04       7.2
P-1       26    23.40       7.4
P-1       52    23.49       8.0
P1        26    22.08       8.0
P-1       52    23.49       8.1
P1        26    22.28      13.8
P-1       26    22.25      15.4
P1        26    23.58      16.9

The lowest of them:
P-1; a 7.142, b 7.630, c 11.790, α 95.0, β 106.0, γ 104.9
Ca 2i 0.272 0.565 0.437
Pb 2i 0.635 0.187 0.795
Pb 2i 0.900 0.410 0.108
Pb 2i 0.403 0.315 0.223
Pb 2i 0.266 0.067 0.455
Pb 2i 0.871 0.902 0.110
Br 2i 0.869 0.261 0.373
Br 2i 0.184 0.296 0.702
O 2i 0.587 0.144 0.604
O 2i 0.029 0.322 0.958
O 2i 0.210 0.515 0.227
O 2i 0.574 0.662 0.591
O 2i 0.183 0.029 0.211
Ca has 6 Br/O at 2.29–3.05 Å; Pb has 3 Br/O at 2.13–2.85 Å.
